# A swap for F1-3: Na8Li7Ga7Cu8Br30

Its self-consistent runs, the preliminary ones and those for corrections included. Energies and band edges depend on the program, functional, cutoff and k-points. A gap that is reported also takes in k-points off these meshes. Identical rows are listed once
| Program | Functional | Cutoff (eV) | Cell | Å³/atom | k-points | Energy (eV) | Band edges on its mesh (eV) | Pressure (GPa) | Largest force (eV/Å) |
| --- | --- | --- | --- | --- | --- | --- | --- | --- | --- |
| Our DFT code | r2scan+rvv10 | 500 | Na8Li7Cu8Ga7Br30 | 24.513 | 6 | −176714.68288 | 4.2256 5.9441 | 0.039 | 0.0357 |
| Our DFT code | r2scan+rvv10 | 500 | Na8Li7Cu8Ga7Br30 | 24.567 | 6 | −176714.68873 | 4.2086 5.9183 | 0.001 | 0.0020 |
| Our DFT code | r2scan+rvv10 | 500 | Na8Li7Cu8Ga7Br30 | 24.567 | 19 | −176714.68872 | 4.2028 5.9116 | 0.001 | 0.0019 |
| Our DFT code | r2scan+rvv10 | 500 | Na8Ga7Li7Cu8Br30 | 24.567 | 3 | −176714.85953 | 4.0461 6.1690 | 0.114 | 0.0066 |
| Our DFT code | r2scan+rvv10 (spin) | 500 | Na8Ga7Li7Cu8Br30 | 24.567 | 3 | −176714.85953 | 4.0461 6.1690 | 0.114 | 0.0066 |
| Our DFT code | r2scan+rvv10 | 500 | Na8Ga7Li7Cu8Br30 | 24.567 | 3 | −176714.77170 | 4.2157 6.2465 | 0.015 | 0.0139 |
| Our DFT code | r2scan+rvv10 (spin) | 500 | Na8Ga7Li7Cu8Br30 | 24.567 | 3 | −176714.77170 | 4.2157 6.2465 | 0.015 | 0.0139 |
| Our DFT code | r2scan+rvv10 | 500 | Na8Li7Cu8Ga7Br30 | 24.567 | 3 | −176714.93033 | 4.0733 5.9195 | 0.198 | 0.0166 |
| Our DFT code | r2scan+rvv10 (spin) | 500 | Na8Li7Cu8Ga7Br30 | 24.567 | 3 | −176714.93033 | 4.0733 5.9195 | 0.198 | 0.0166 |
| Our DFT code | r2scan+rvv10 | 500 | Na8Ga7Li7Cu8Br30 | 24.567 | 3 | −176714.73501 | 4.1524 6.2277 | 0.091 | 0.0048 |
| Our DFT code | r2scan+rvv10 (spin) | 500 | Na8Ga7Li7Cu8Br30 | 24.567 | 3 | −176714.73501 | 4.1524 6.2277 | 0.091 | 0.0048 |
| Our DFT code | r2scan+rvv10 | 500 | Na8Li7Cu8Ga7Br30 | 24.567 | 7 | −176714.68838 | 4.2137 5.9226 | 0.001 | 0.0020 |
| Our DFT code | r2scan+rvv10 | 500 | Na8Li7Cu8Ga7Br30 | 24.567 | 6 | −176714.68873 | 4.2086 5.9183 |  |  |
| Our DFT code | r2scan+rvv10 | 500 | Na8Li7Cu8Ga7Br30 | 24.567 | 3 | −176714.68407 | 4.1948 5.9172 | 0.003 | 0.0031 |
| Our DFT code | r2scan+rvv10 | 500 | Na8Ga7Li7Cu8Br30 | 24.567 | 7 | −176714.86206 | 4.0625 6.1688 | 0.113 | 0.0064 |
| Our DFT code | r2scan+rvv10 | 500 | Na8Ga7Li7Cu8Br30 | 24.567 | 7 | −176714.77811 | 4.2145 6.2464 | 0.012 | 0.0131 |
| Our DFT code | r2scan+rvv10 | 500 | Na8Ga7Li7Cu8Br30 | 24.567 | 7 | −176714.73824 | 4.1521 6.2277 | 0.090 | 0.0068 |
| Our DFT code | r2scan+rvv10 | 500 | Na8Li7Cu8Ga7Br30 | 24.567 | 3 | −176714.52170 | 4.1116 5.8179 | 0.138 | 0.0105 |
| Our DFT code | r2scan+rvv10 | 500 | Na8Li7Cu8Ga7Br30 | 24.567 | 7 | −176714.52642 | 4.1044 5.7976 | 0.136 | 0.0107 |
